# Searches of neighbouring compositions: KTl2Zn12Ag6Au3F36

DFT here is VASP in r²SCAN+rVV10. “The potential” is a learned interatomic potential.

Zn4Ag3AuF12, as DFT relaxed it:
P1; a 3.021, b 6.730, c 12.362, α 84.2, β 89.6, γ 90.0
Zn 0.474 0.241 0.245
Zn 0.947 0.257 0.756
Zn 0.976 0.740 0.252
Zn 0.451 0.757 0.763
Ag 0.961 0.498 0.003
Ag 0.962 0.499 0.504
Ag 0.962 0.998 0.004
Au 0.463 0.999 0.504
F 0.444 0.217 0.864
F 0.451 0.312 0.648
F 0.973 0.039 0.267
F 0.974 0.444 0.227
F 0.479 0.781 0.144
F 0.472 0.685 0.359
F 0.951 0.958 0.741
F 0.950 0.554 0.781
F 0.447 0.757 0.922
F 0.458 0.731 0.600
F 0.468 0.266 0.407
F 0.475 0.240 0.085
Zn has 6 F at 1.97–2.05 Å; Ag has 6 or 8 F at 2.41–2.75 Å; Au has 2 F at 2.06 Å.

The relaxation of Zn4Ag3AuF12 on the coarser k-mesh, printed by the script:
step   energy/eV  volume/Å³  force/(eV/Å)  pressure/GPa  cycles
   1  -212.80347     250.74         0.367         0.336      11
   2  -212.82133    250.212        0.0406        -0.048      14
   3  -212.82235    250.017        0.0138        -0.064      13

VASP's OSZICAR for Zn4Ag3AuF12, on the final 8×4×2 k-mesh:
       N       E                     dE             d eps       ncg     rms          rms(c)
DAV:   1    -0.212905330231E+03   -0.21291E+03   -0.55601E+00 16528   0.427E+01    0.661E+00
DAV:   2    -0.212820676655E+03    0.84654E-01   -0.79749E-01 15168   0.307E+01    0.333E+00
DAV:   3    -0.212823904489E+03   -0.32278E-02   -0.10837E-01 17600   0.333E+00    0.521E-01
DAV:   4    -0.212822270756E+03    0.16337E-02   -0.12713E-02 16096   0.353E+00    0.226E-01
DAV:   5    -0.212822046109E+03    0.22465E-03   -0.44889E-03 17072   0.115E+00    0.516E-02
DAV:   6    -0.212822059471E+03   -0.13361E-04   -0.60807E-04 16144   0.455E-01    0.312E-02
DAV:   7    -0.212822039072E+03    0.20398E-04   -0.13499E-04 14144   0.234E-01    0.138E-02
DAV:   8    -0.212822039624E+03   -0.55205E-06   -0.29540E-05 11264   0.169E-01
   1 F= -.21282204E+03 E0= -.21282204E+03  d E =-.591829E-26

KZn4Ag2AuF12, as DFT relaxed it:
P-1; a 6.065, b 7.463, c 12.920, α 88.9, β 76.7, γ 66.1
K 1d 0.500 0.000 0.000
K 1a 0.000 0.000 0.000
Zn 2i 0.756 0.736 0.256
Zn 2i 0.249 0.753 0.746
Zn 2i 0.253 0.247 0.254
Zn 2i 0.750 0.247 0.750
Ag 1h 0.500 0.500 0.500
Ag 1e 0.500 0.500 0.000
Ag 1f 0.500 0.000 0.500
Ag 1g 0.000 0.500 0.500
Au 1b 0.000 0.000 0.500
Au 1c 0.000 0.500 0.000
F 2i 0.395 0.455 0.765
F 2i 0.113 0.055 0.729
F 2i 0.401 0.946 0.271
F 2i 0.117 0.546 0.236
F 2i 0.078 0.196 0.150
F 2i 0.684 0.227 0.904
F 2i 0.826 0.754 0.095
F 2i 0.925 0.300 0.358
F 2i 0.822 0.263 0.589
F 2i 0.691 0.710 0.411
F 2i 0.569 0.717 0.639
F 2i 0.426 0.791 0.853
K has 8 F at 2.54–2.70 Å; Zn has 6 F at 1.95–2.08 Å; Ag has 2 or 8 F at 2.13–2.68 Å (uncounted ones from 2.71); Au has 2 F at 2.02–2.03 Å.

The relaxation of KZn4Ag2AuF12 on the coarser k-mesh, printed by the script:
step   energy/eV  volume/Å³  force/(eV/Å)  pressure/GPa  cycles
   1  -412.13144    521.062        0.3372         0.131      14
   2  -412.16394    518.289        0.0292         0.043      13

VASP's OSZICAR for KZn4Ag2AuF12, on the final 4×4×2 k-mesh:
       N       E                     dE             d eps       ncg     rms          rms(c)
DAV:   1    -0.412584645157E+03   -0.41258E+03   -0.10513E+01 17288   0.348E+01    0.561E+00
DAV:   2    -0.412297676607E+03    0.28697E+00   -0.34886E+00 18320   0.211E+01    0.424E+00
DAV:   3    -0.412230708425E+03    0.66968E-01   -0.28703E-01 17504   0.725E+00    0.305E+00
DAV:   4    -0.412181277265E+03    0.49431E-01   -0.83831E-02 17952   0.641E+00    0.896E-01
DAV:   5    -0.412166497479E+03    0.14780E-01   -0.98017E-02 18768   0.434E+00    0.373E-01
DAV:   6    -0.412166532174E+03   -0.34695E-04   -0.44738E-02 17944   0.159E+00    0.287E-01
DAV:   7    -0.412164759664E+03    0.17725E-02   -0.44038E-03 15632   0.870E-01    0.134E-01
DAV:   8    -0.412163684413E+03    0.10753E-02   -0.16103E-03 17336   0.743E-01    0.566E-02
DAV:   9    -0.412163450091E+03    0.23432E-03   -0.19315E-03 16688   0.530E-01    0.488E-02
DAV:  10    -0.412163527236E+03   -0.77146E-04   -0.14073E-03 17080   0.251E-01    0.634E-02
DAV:  11    -0.412163536857E+03   -0.96210E-05   -0.12881E-04 13392   0.111E-01    0.549E-02
DAV:  12    -0.412163524497E+03    0.12360E-04   -0.16809E-05  7672   0.132E-01    0.328E-02
DAV:  13    -0.412163514510E+03    0.99870E-05   -0.16918E-05  7872   0.735E-02
   1 F= -.41216351E+03 E0= -.41216351E+03  d E =-.134310E-31

K3Zn4AuF12, as DFT relaxed it:
P-1; a 6.888, b 6.932, c 11.416, α 89.8, β 89.5, γ 71.4
K 2i 0.243 0.760 0.257
K 2i 0.753 0.245 0.256
K 1g 0.000 0.500 0.500
K 1f 0.500 0.000 0.500
Zn 2i 0.253 0.253 0.245
Zn 1h 0.500 0.500 0.500
Zn 1a 0.000 0.000 0.000
Zn 2i 0.756 0.747 0.246
Zn 1e 0.500 0.500 0.000
Zn 1b 0.000 0.000 0.500
Au 1d 0.500 0.000 0.000
Au 1c 0.000 0.500 0.000
F 2i 0.391 0.412 0.143
F 2i 0.616 0.619 0.361
F 2i 0.898 0.876 0.132
F 2i 0.246 0.744 0.498
F 2i 0.500 0.992 0.247
F 2i 0.380 0.357 0.383
F 2i 0.716 0.569 0.101
F 2i 0.009 0.506 0.266
F 2i 0.098 0.145 0.128
F 2i 0.863 0.880 0.378
F 2i 0.127 0.120 0.372
F 2i 0.314 0.802 0.014
K has 11 or 12 F at 2.64–3.16 Å; Zn has 6 F at 1.96–2.17 Å; Au has 2 F at 2.16–2.17 Å.

The relaxation of K3Zn4AuF12 on the coarser k-mesh, printed by the script:
step   energy/eV  volume/Å³  force/(eV/Å)  pressure/GPa  cycles
   1  -385.82138    516.712        0.1249         0.097      15
   2  -385.83095    516.515        0.0145         0.033      15

VASP's OSZICAR for K3Zn4AuF12, on the final 4×4×2 k-mesh:
       N       E                     dE             d eps       ncg     rms          rms(c)
DAV:   1    -0.386034867742E+03   -0.38603E+03   -0.84345E+00 14888   0.226E+01    0.639E+00
DAV:   2    -0.385850402917E+03    0.18446E+00   -0.10232E+00 13696   0.196E+01    0.419E+00
DAV:   3    -0.385841117173E+03    0.92857E-02   -0.18373E-01 16288   0.771E+00    0.166E+00
DAV:   4    -0.385838208547E+03    0.29086E-02   -0.40938E-02 15152   0.523E+00    0.151E-01
DAV:   5    -0.385838328614E+03   -0.12007E-03   -0.74150E-03 14680   0.165E+00    0.876E-02
DAV:   6    -0.385838514439E+03   -0.18583E-03   -0.15266E-03 12752   0.473E-01    0.498E-02
DAV:   7    -0.385838603994E+03   -0.89555E-04   -0.40742E-04 10488   0.339E-01    0.262E-02
DAV:   8    -0.385838601717E+03    0.22774E-05   -0.11950E-04 11568   0.318E-01
   1 F= -.38583860E+03 E0= -.38583860E+03  d E =-.431708E-23

TlZn4Ag2AuF12, as DFT relaxed it:
P1; a 6.089, b 6.806, c 7.672, α 112.5, β 113.3, γ 90.0
Tl 0.497 0.020 0.011
Zn 0.244 0.025 0.516
Zn 0.994 0.514 0.503
Zn 0.739 0.016 0.506
Zn 0.501 0.527 0.518
Ag 0.732 0.520 0.010
Ag 0.002 0.020 0.011
Au 0.229 0.520 0.010
F 0.893 0.941 0.299
F 0.132 0.675 0.819
F 0.605 0.100 0.723
F 0.324 0.365 0.202
F 0.086 0.078 0.713
F 0.867 0.337 0.200
F 0.384 0.962 0.309
F 0.678 0.702 0.821
F 0.271 0.342 0.553
F 0.239 0.713 0.499
F 0.728 0.698 0.467
F 0.751 0.327 0.522
Tl has 8 F at 2.62–2.79 Å; Zn has 6 F at 1.97–2.07 Å; Ag has 2 or 8 F at 2.18–2.78 Å (uncounted ones from 2.73); Au has 2 F at 2.03 Å.

The relaxation of TlZn4Ag2AuF12 on the coarser k-mesh, printed by the script:
step   energy/eV  volume/Å³  force/(eV/Å)  pressure/GPa  cycles
   1  -248.10278    266.737        0.3466         0.087      10
   2  -248.09257    261.436        0.3492          1.68      15
   3  -248.11925    265.192        0.0332        -0.004      15
   4  -248.11968    265.136        0.0068         0.151      12
   5  -248.11956     265.45        0.0126        -0.064      15

VASP's OSZICAR for TlZn4Ag2AuF12, on the final 4×4×4 k-mesh:
       N       E                     dE             d eps       ncg     rms          rms(c)
DAV:   1    -0.248248830208E+03   -0.24825E+03   -0.62378E+00 16040   0.569E+01    0.694E+00
DAV:   2    -0.248114707653E+03    0.13412E+00   -0.11460E+00 15000   0.391E+01    0.331E+00
DAV:   3    -0.248122573736E+03   -0.78661E-02   -0.14902E-01 17408   0.386E+00    0.774E-01
DAV:   4    -0.248120666534E+03    0.19072E-02   -0.20250E-02 14096   0.541E+00    0.285E-01
DAV:   5    -0.248120374886E+03    0.29165E-03   -0.58843E-03 14256   0.233E+00    0.551E-02
DAV:   6    -0.248120477938E+03   -0.10305E-03   -0.12549E-03 15776   0.769E-01    0.410E-02
DAV:   7    -0.248120497970E+03   -0.20032E-04   -0.30050E-04 12176   0.473E-01    0.188E-02
DAV:   8    -0.248120484931E+03    0.13038E-04   -0.90001E-05 10880   0.319E-01    0.660E-03
DAV:   9    -0.248120492585E+03   -0.76537E-05   -0.31165E-05  9952   0.142E-01    0.186E-03
DAV:  10    -0.248120489533E+03    0.30527E-05   -0.66212E-06  6376   0.354E-02
   1 F= -.24812049E+03 E0= -.24812049E+03  d E =-.197586E-17

AgAuF4, as DFT relaxed it:
I4/mcm; a 5.665, b 5.665, c 10.711, α 90.0, β 90.0, γ 90.0
Ag 4a 0.500 0.500 0.250
Au 4d 0.500 0.000 0.500
F 16l 0.673 0.827 0.372
Ag has 8 F at 2.47 Å; Au has 4 F at 1.95 Å.

The relaxation of AgAuF4 on the coarser k-mesh, printed by the script:
step   energy/eV  volume/Å³  force/(eV/Å)  pressure/GPa  cycles
   1   -174.2185    177.594        0.0651        -1.457       9
   2  -174.24573    174.065         0.068        -0.453      12
   3  -174.25085    171.463        0.0036         0.169      12
   4  -174.25116    171.887        0.0011        -0.008      17

VASP's OSZICAR for AgAuF4, on the final 5×5×5 k-mesh:
       N       E                     dE             d eps       ncg     rms          rms(c)
DAV:   1    -0.174265258338E+03   -0.17427E+03   -0.30760E+00  4028   0.178E+01    0.429E+00
DAV:   2    -0.174252311153E+03    0.12947E-01   -0.26569E-01  5536   0.683E+00    0.296E+00
DAV:   3    -0.174251278813E+03    0.10323E-02   -0.21144E-02  5416   0.151E+00    0.147E+00
DAV:   4    -0.174251515791E+03   -0.23698E-03   -0.31849E-03  5200   0.432E-01    0.158E-01
DAV:   5    -0.174251336061E+03    0.17973E-03   -0.10548E-03  5292   0.345E-01    0.398E-02
DAV:   6    -0.174251344545E+03   -0.84834E-05   -0.36797E-05  4560   0.786E-02    0.231E-02
DAV:   7    -0.174251353101E+03   -0.85567E-05   -0.60163E-06  2396   0.365E-02    0.966E-03
DAV:   8    -0.174251355480E+03   -0.23784E-05   -0.23683E-06  2160   0.222E-02
   1 F= -.17425136E+03 E0= -.17425136E+03  d E =-.734616-107

KAuF4, as DFT relaxed it:
I4/mcm; a 5.901, b 5.901, c 11.347, α 90.0, β 90.0, γ 90.0
K 4a 0.500 0.500 0.250
Au 4d 0.500 0.000 0.500
F 16l 0.166 0.334 0.119
K has 8 F at 2.65 Å; Au has 4 F at 1.93 Å.

The relaxation of KAuF4 on the coarser k-mesh, printed by the script:
step   energy/eV  volume/Å³  force/(eV/Å)  pressure/GPa  cycles
   1  -161.16944    203.911        0.0247        -0.889       9
   2  -161.18464    199.858        0.0233        -0.315      14
   3  -161.18771    197.536        0.0047          0.03      14

VASP's OSZICAR for KAuF4, on the final 5×5×4 k-mesh:
       N       E                     dE             d eps       ncg     rms          rms(c)
DAV:   1    -0.161195292402E+03   -0.16120E+03   -0.22845E+00  6734   0.191E+01    0.842E+00
DAV:   2    -0.161184741412E+03    0.10551E-01   -0.19355E-01  9222   0.643E+00    0.404E+00
DAV:   3    -0.161187329429E+03   -0.25880E-02   -0.18665E-02  8212   0.125E+00    0.154E+00
DAV:   4    -0.161187844046E+03   -0.51462E-03   -0.19260E-03  9496   0.506E-01    0.225E-01
DAV:   5    -0.161187803842E+03    0.40204E-04   -0.28758E-04  8690   0.293E-01    0.938E-02
DAV:   6    -0.161187830023E+03   -0.26182E-04   -0.97920E-05  8774   0.118E-01    0.424E-02
DAV:   7    -0.161187820424E+03    0.95993E-05   -0.11206E-05  4716   0.470E-02    0.168E-02
DAV:   8    -0.161187822203E+03   -0.17792E-05   -0.46743E-06  4180   0.245E-02
   1 F= -.16118782E+03 E0= -.16118782E+03  d E =-.760427E-12

KZnF3, as DFT relaxed it:
Pm-3m; a 4.032, b 4.032, c 4.032, α 90.0, β 90.0, γ 90.0
K 1a 0.000 0.000 0.000
Zn 1b 0.500 0.500 0.500
F 3c 0.000 0.500 0.500
K has 12 F at 2.85 Å; Zn has 6 F at 2.02 Å.

The relaxation of KZnF3 on the coarser k-mesh, printed by the script:
step  energy/eV  volume/Å³  force/(eV/Å)  pressure/GPa  cycles
   1  -39.42423     66.034             0        -0.708       8
   2  -39.42586     65.527             0        -0.048      12

VASP's OSZICAR for KZnF3, on the final 6×6×6 k-mesh:
       N       E                     dE             d eps       ncg     rms          rms(c)
DAV:   1    -0.394516787270E+02   -0.39452E+02   -0.63454E-01  2720   0.157E+01    0.131E+00
DAV:   2    -0.394265227565E+02    0.25156E-01   -0.10884E-01  3008   0.100E+01    0.526E-01
DAV:   3    -0.394264749084E+02    0.47848E-04   -0.34799E-03  3008   0.572E-01    0.197E-01
DAV:   4    -0.394261663693E+02    0.30854E-03   -0.12175E-04  3120   0.239E-01    0.829E-02
DAV:   5    -0.394259174378E+02    0.24893E-03   -0.46548E-05  2912   0.602E-02    0.332E-02
DAV:   6    -0.394258854790E+02    0.31959E-04   -0.16979E-06  2288   0.403E-02    0.101E-02
DAV:   7    -0.394258797594E+02    0.57195E-05   -0.79284E-07  2048   0.243E-02    0.231E-03
DAV:   8    -0.394258805657E+02   -0.80621E-06   -0.36618E-07  1712   0.983E-03
   1 F= -.39425881E+02 E0= -.39425881E+02  d E =-.277065E-17

The lowest states of the two searches for KZn4Ag2AuF12, in the potential:
group  atoms  Å³/atom  meV/atom
P-1       40    13.03       0.0
P-1       40    13.02       0.7
P21/m     40    12.80       1.3
P-1       20    12.80       1.4
C2/m      40    12.81       1.4
C2/c      40    13.03       1.5
P-1       20    13.03       1.9
P-1       20    13.01       2.7
P1        40    13.02       3.2
P1        40    13.02       3.3
P1        40    13.02       3.7
C2/m      60    12.55       4.3

The lowest of them:
P1; a 6.101, b 7.448, c 12.952, α 88.6, β 76.7, γ 65.9
K 0.502 0.001 0.499
K 0.002 0.001 0.499
Zn 0.758 0.737 0.756
Zn 0.249 0.755 0.245
Zn 0.256 0.247 0.753
Zn 0.750 0.249 0.249
Zn 0.245 0.265 0.242
Zn 0.754 0.247 0.753
Zn 0.747 0.755 0.245
Zn 0.254 0.753 0.749
Ag 0.502 0.501 0.999
Ag 0.502 0.501 0.499
Ag 0.503 0.001 0.999
Ag 0.002 0.501 0.999
Au 0.002 0.001 0.999
Au 0.002 0.501 0.499
F 0.397 0.454 0.261
F 0.112 0.057 0.230
F 0.405 0.945 0.768
F 0.118 0.547 0.737
F 0.079 0.198 0.650
F 0.684 0.230 0.402
F 0.830 0.751 0.594
F 0.930 0.298 0.855
F 0.924 0.803 0.348
F 0.825 0.260 0.087
F 0.694 0.711 0.911
F 0.073 0.704 0.143
F 0.892 0.944 0.768
F 0.607 0.547 0.737
F 0.885 0.454 0.261
F 0.598 0.057 0.229
F 0.567 0.720 0.139
F 0.179 0.741 0.911
F 0.310 0.291 0.087
F 0.428 0.791 0.351
F 0.436 0.282 0.858
F 0.319 0.772 0.595
F 0.173 0.251 0.404
F 0.575 0.211 0.646
K has 8 F at 2.55–2.72 Å; Zn has 6 F at 1.95–2.08 Å; Ag has 2 or 8 F at 2.13–2.72 Å (uncounted ones from 2.71); Au has 2 F at 2.00–2.01 Å.

The lowest states of the two searches for Zn4Ag3AuF12, in the potential:
group  atoms  Å³/atom  meV/atom
P-1       20    12.54       0.0
C2/m      40    12.74       0.4
P-1       20    12.52       0.4
P1        40    12.78       0.5
P1        20    12.75       0.5
P1        20    12.70       0.6
P-1       20    12.71       0.6
C2/m      20    12.72       0.7
C2/m      40    12.73       1.0
P2/m      40    12.51       1.1
P2/m      20    12.52       1.6
P-1       20    12.72       1.7

The lowest of them:
P1; a 3.038, b 6.707, c 12.372, α 84.1, β 89.0, γ 90.0
Zn 0.480 0.241 0.245
Zn 0.942 0.257 0.755
Zn 0.983 0.740 0.253
Zn 0.444 0.756 0.763
Ag 0.961 0.499 0.004
Ag 0.962 0.499 0.504
Ag 0.961 0.999 0.004
Au 0.462 0.998 0.504
F 0.433 0.216 0.862
F 0.450 0.312 0.649
F 0.979 0.041 0.265
F 0.981 0.442 0.229
F 0.491 0.781 0.145
F 0.474 0.685 0.359
F 0.945 0.956 0.743
F 0.943 0.555 0.779
F 0.435 0.755 0.923
F 0.456 0.734 0.599
F 0.469 0.263 0.408
F 0.488 0.243 0.085
Zn has 6 F at 1.97–2.05 Å; Ag has 6 or 8 F at 2.37–2.77 Å; Au has 2 F at 2.02 Å.

The lowest states of the two searches for K3Zn4AuF12, in the potential:
group    atoms  Å³/atom  meV/atom
P-1         40    12.92       0.0
P42/mnm     40    12.99       0.6
P42/mnm     40    12.99       0.6
P-1         40    12.95       1.0
C2/m        60    12.95       1.3
C2/c        40    12.94       1.4
P1          60    12.93       1.8
P1          60    12.93       2.6
P-1         40    12.92       3.3
P1          40    12.91       3.3
P21/c       40    12.97       3.4
P2          40    12.98       3.4

The lowest of them:
P-1; a 6.879, b 6.931, c 11.429, α 89.8, β 89.3, γ 71.5
K 2i 0.244 0.760 0.257
K 2i 0.753 0.245 0.256
K 1g 0.000 0.500 0.500
K 1f 0.500 0.000 0.500
Zn 2i 0.253 0.253 0.247
Zn 1h 0.500 0.500 0.500
Zn 1a 0.000 0.000 0.000
Zn 2i 0.758 0.747 0.247
Zn 1e 0.500 0.500 0.000
Zn 1b 0.000 0.000 0.500
Au 1d 0.500 0.000 0.000
Au 1c 0.000 0.500 0.000
F 2i 0.390 0.411 0.142
F 2i 0.615 0.619 0.361
F 2i 0.899 0.875 0.132
F 2i 0.246 0.744 0.498
F 2i 0.501 0.992 0.246
F 2i 0.381 0.356 0.384
F 2i 0.718 0.569 0.099
F 2i 0.010 0.505 0.266
F 2i 0.100 0.145 0.127
F 2i 0.863 0.880 0.379
F 2i 0.127 0.119 0.372
F 2i 0.315 0.803 0.013
K has 11 or 12 F at 2.65–3.15 Å; Zn has 6 F at 1.96–2.17 Å; Au has 2 F at 2.15–2.16 Å.

The lowest states of the two searches for TlZn4Ag2AuF12, in the potential:
group  atoms  Å³/atom  meV/atom
C2        20    13.34       0.0
P-1       40    13.36       1.2
P2/c      40    13.37       1.6
P1        20    13.36       1.9
Cm        40    13.40       2.4
P-1       40    13.37       2.7
C2/m      60    12.74       9.4
Pnnm      40    12.77       9.6
C2/c      40    12.72       9.8
P1        60    12.73      10.2
C2        60    12.73      10.9
C2        60    12.74      11.1

The lowest of them:
P1; a 6.123, b 6.789, c 7.691, α 67.6, β 66.6, γ 90.0
Tl 0.515 0.020 0.990
Zn 0.271 0.024 0.485
Zn 0.509 0.513 0.497
Zn 0.767 0.016 0.493
Zn 0.017 0.528 0.482
Ag 0.276 0.519 0.990
Ag 0.012 0.020 0.988
Au 0.780 0.520 0.989
F 0.408 0.943 0.699
F 0.687 0.672 0.179
F 0.117 0.098 0.280
F 0.877 0.368 0.800
F 0.624 0.078 0.290
F 0.334 0.338 0.800
F 0.925 0.962 0.689
F 0.145 0.702 0.178
F 0.280 0.342 0.450
F 0.261 0.712 0.500
F 0.741 0.698 0.529
F 0.772 0.328 0.479
Tl has 8 F at 2.62–2.80 Å; Zn has 6 F at 1.97–2.07 Å; Ag has 2 or 8 F at 2.18–2.79 Å (uncounted ones from 2.74); Au has 2 F at 2.00 Å.

The lowest states of the two searches for KZn2AuF6, in the potential:
group  atoms  Å³/atom  meV/atom
P2/m      10    13.40       0.0
P2/m      10    13.40       0.0
Pmma      20    13.48       6.6
Pmma      20    13.48       6.6
P2/m      30    13.41       9.1
P2/m      20    13.41      13.4
P2/m      20    13.40      13.6
P-1       30    13.38      14.4
P-1       30    13.40      15.8
P-1       30    13.36      17.2
P-1       20    13.38      21.4
P-1       20    13.37      24.0

The lowest of them:
P2/m; a 6.802, b 3.065, c 6.947, α 90.0, β 112.3, γ 90.0
K 1h 0.500 0.500 0.500
Zn 1a 0.000 0.000 0.000
Zn 1e 0.500 0.500 0.000
Au 1c 0.000 0.000 0.500
F 2m 0.835 0.000 0.687
F 2m 0.547 0.000 0.202
F 2n 0.183 0.500 0.972
K has 8 F at 2.64–2.69 Å; Zn has 6 F at 2.02–2.09 Å; Au has 2 F at 2.02 Å.

The lowest states of the two searches for Zn2AgAuF6, in the potential:
group  atoms  Å³/atom  meV/atom
P2/m      10    12.80       0.0
P-1       30    12.86       7.4
P-1       30    12.88       8.7
P1        60    13.03      10.0
Cm        10    13.11      14.1
P1        20    13.16      14.7
Pc        20    13.56      15.0
P1        20    13.17      15.8
P21/c     20    13.79      16.7
P1        20    13.26      17.4
Pc        20    13.39      19.1
P21       20    14.03      19.5

The lowest of them:
P2/m; a 6.753, b 3.017, c 6.811, α 90.0, β 112.7, γ 90.0
Zn 1b 0.000 0.500 0.000
Zn 1d 0.500 0.000 0.000
Ag 1f 0.000 0.500 0.500
Au 1g 0.500 0.000 0.500
F 2n 0.680 0.500 0.962
F 2m 0.955 0.000 0.791
F 2m 0.678 0.000 0.320
Zn has 6 F at 2.01–2.07 Å; Ag has 8 F at 2.54–2.60 Å; Au has 2 F at 2.03 Å.

The lowest states of the two searches for ZnAuF3, in the potential:
group  atoms  Å³/atom  meV/atom
C2        20    13.10       0.0
Cmc21     20    13.06       0.4
Cmc21     20    13.06       0.4
Pca21     20    13.17       0.7
P1        20    12.96       6.2
C2        20    12.78       6.4
P1        40    13.10       8.2
P-1       20    12.93       8.4
P-1       20    12.93       8.4
Pc        30    13.15       8.7
P2/m      20    13.10       8.9
Imm2      10    13.08       9.0

The lowest of them:
C2; a 17.565, b 5.199, c 5.825, α 90.0, β 99.8, γ 90.0
Zn 4c 0.313 0.110 0.622
Zn 4c 0.186 0.114 0.055
Au 2a 0.000 0.449 0.000
Au 4c 0.003 0.952 0.250
Au 2b 0.000 0.457 0.500
F 4c 0.121 0.434 0.085
F 4c 0.379 0.433 0.712
F 4c 0.113 0.969 0.797
F 4c 0.385 0.961 0.436
F 4c 0.244 0.781 0.135
F 4c 0.255 0.778 0.642
Zn has 6 F at 1.95–2.14 Å; Au has 2 F at 1.99–2.11 Å.

The lowest states of the two searches for KAuF2, in the potential:
group   atoms  Å³/atom  meV/atom
P4/mmm      4    17.75       0.0
P4/mmm      4    17.75       0.0
P-1        24    17.67      10.0
P21/c      16    18.55      16.0
P21/c      16    18.56      16.0
C2/m        8    18.58      16.5
C2/m        8    18.59      16.5
P-1        24    18.59      16.9
P-1        24    18.63      17.3
Pccm       24    17.59      19.6
P-1        32    18.07      19.9
C2/c       16    19.49      23.3

The lowest of them:
P4/mmm; a 3.262, b 3.262, c 6.671, α 90.0, β 90.0, γ 90.0
K 1b 0.000 0.000 0.500
Au 1c 0.500 0.500 0.000
F 2h 0.500 0.500 0.299
K has 8 F at 2.67 Å; Au has 2 F at 1.99 Å.
